# Powder patterns and thermal motion: Sr3Y13Al4, polymorph S10

DFT here is VASP in r²SCAN+rVV10.

Sr3Y13Al4 is treated as an alloy, with no charges.

Conventional cell of polymorph S10 at 300 K, from DFT's static cell and the learned potential's expansion by zero-point and thermal motion together
| Space group | a (Å) | b | c | α (°) | β | γ |
| --- | --- | --- | --- | --- | --- | --- |
| P1 | 3.758 | 6.620 | 81.236 | 89.4 | 88.7 | 73.5 |

Its highest X-ray peaks from 2θ = 3.1° to 70°, simulated for a wavelength of 1.5406 Å and lines 0.12° wide, each given by the reflection that adds the most at its top, and how far the learned potential's own cell would shift that
| h k l | d (Å) | 2θ (°) | Peak's height (highest = 100) | Shift in 2θ (°) |
| --- | --- | --- | --- | --- |
| 0 0 3 | 27.071 | 3.26 | 33 | 0.03 |
| 0 1 −23 | 3.081 | 28.96 | 19 | 0.24 |
| 0 1 26 | 2.807 | 31.85 | 14 | 0.26 |
| 1 1 −18 | 2.784 | 32.12 | 27 | 0.23 |
| −1 1 7 | 2.722 | 32.88 | 100 | 0.20 |
| 2 1 1 | 1.879 | 48.41 | 15 | 0.29 |

Mean square displacements in S10 at 300 K, in the learned potential (Å²)
| Al | Sr | Y |
| --- | --- | --- |
| 0.0131 | 0.0276 | 0.0110 |

Limits and warnings
Texture, absorption, anomalous scattering and diffuse scattering are left out.
With the force constants interpolated between the supercell's own wave vectors, S10 has imaginary modes down to 0.60i THz, which are left out of any sum that meets them. At q = (0, 1/2, 0) in the conventional cell's reciprocal axes, interpolation gives 0.60i THz, and a supercell that holds that wave vector gives 0.60i THz. So the structure may distort when cold, and values that hang on the lowest modes are unsure.


DFT did not finish relaxing S10, so its peaks' angles, and their shifts in the learned potential's cell, are for a cell that isn't
  at DFT's minimum.